# More states and competing phases in DFT: Si3Ge3C10Se2S2N20F20

DFT here is VASP in r²SCAN+rVV10.

GeSe2, as DFT relaxed it:
I-42d; a 5.803, b 5.803, c 9.625, α 90.0, β 90.0, γ 90.0
Ge 4a 0.000 0.500 0.250
Se 8d 0.250 0.248 0.875
Ge has 4 neighbours at 2.37 Å; Se has 2 neighbours at 2.37 Å.

The relaxation of GeSe2 on the coarser k-mesh, printed by the script:
step  energy/eV  volume/Å³  force/(eV/Å)  pressure/GPa  cycles
   1  -85.32812    168.609        0.0183        -0.633      10
   2  -85.33974    165.247        0.0081        -0.295      10
   3  -85.34304    162.052        0.0015          0.07       9

VASP's OSZICAR for GeSe2, on the final 5×5×5 k-mesh:
       N       E                     dE             d eps       ncg     rms          rms(c)
DAV:   1    -0.853730904442E+02   -0.85373E+02   -0.16887E+00  2112   0.206E+01    0.957E-01
DAV:   2    -0.853435278056E+02    0.29563E-01   -0.21663E-01  2128   0.882E+00    0.622E-01
DAV:   3    -0.853440028755E+02   -0.47507E-03   -0.28059E-02  2632   0.179E+00    0.447E-01
DAV:   4    -0.853441120347E+02   -0.10916E-03   -0.23443E-03  2312   0.581E-01    0.232E-01
DAV:   5    -0.853442111083E+02   -0.99074E-04   -0.38907E-04  2272   0.160E-01    0.714E-02
DAV:   6    -0.853441952394E+02    0.15869E-04   -0.26406E-05  2208   0.370E-02    0.184E-02
DAV:   7    -0.853441949798E+02    0.25954E-06   -0.26011E-06  1200   0.185E-02
   1 F= -.85344195E+02 E0= -.85344195E+02  d E =-.372894E-14

C, as DFT relaxed it:
R-3m; a 2.455, b 2.455, c 9.983, α 90.0, β 90.0, γ 120.0
C 6c 0.333 0.667 0.833
C has 3 neighbours at 1.42 Å.

The relaxation of C on the coarser k-mesh, printed by the script:
step  energy/eV  volume/Å³  force/(eV/Å)  pressure/GPa  cycles
   1  -19.74072     18.795        0.0111        -0.225       6
   2   -19.7448     18.413        0.0983        -0.179       8
   3  -19.75034     17.425        0.1488         0.029       8
   4  -19.75082     17.332        0.0632        -0.023       6
   5  -19.75098     17.366        0.0048         -0.03       7

VASP's OSZICAR for C, on the final 17×16×10 k-mesh:
       N       E                     dE             d eps       ncg     rms          rms(c)
DAV:   1    -0.197526315477E+02   -0.19753E+02   -0.26505E-01 47522   0.656E+00    0.392E-01
DAV:   2    -0.197511483456E+02    0.14832E-02   -0.40661E-03 69217   0.468E-01    0.231E-01
DAV:   3    -0.197507218710E+02    0.42647E-03   -0.12704E-03 58042   0.246E-01    0.281E-02
DAV:   4    -0.197507253762E+02   -0.35052E-05   -0.35752E-05 62690   0.428E-02    0.120E-02
DAV:   5    -0.197507258853E+02   -0.50906E-06   -0.63658E-07 57149   0.654E-03
   1 F= -.19750726E+02 E0= -.19750697E+02  d E =-.580288E-04

N, as DFT relaxed it:
P42/mnm; a 3.963, b 3.963, c 5.140, α 90.0, β 90.0, γ 90.0
N 4f 0.902 0.902 0.000
N–N contacts of 1.10 Å.

The relaxation of N on the coarser k-mesh, printed by the script:
step  energy/eV  volume/Å³  force/(eV/Å)  pressure/GPa  cycles
   1  -36.09055     89.163        0.7985          0.74       8
   2   -36.0929     87.388        0.8177         0.817       9
   3  -36.09998     82.655        0.3877         0.419       8
   4  -36.10111     82.069        0.0048        -0.115       8
   5  -36.10132     81.142        0.0217        -0.126       8
   6  -36.10168     80.093        0.0029        -0.033       7
   7  -36.10164     80.718        0.0047        -0.097       9

VASP's OSZICAR for N, on the final 8×8×7 k-mesh:
       N       E                     dE             d eps       ncg     rms          rms(c)
DAV:   1    -0.361053631911E+02   -0.36105E+02   -0.62533E-01  2880   0.129E+01    0.654E-01
DAV:   2    -0.361016075789E+02    0.37556E-02   -0.13183E-02  3856   0.107E+00    0.344E-01
DAV:   3    -0.361016013554E+02    0.62235E-05   -0.34395E-03  4232   0.624E-01    0.723E-02
DAV:   4    -0.361016443095E+02   -0.42954E-04   -0.12937E-04  4576   0.113E-01    0.242E-02
DAV:   5    -0.361016557735E+02   -0.11464E-04   -0.96922E-06  3792   0.270E-02    0.373E-03
DAV:   6    -0.361016569957E+02   -0.12222E-05   -0.75123E-07  3240   0.107E-02    0.120E-03
DAV:   7    -0.361016577175E+02   -0.72180E-06   -0.36364E-07  3216   0.700E-03
   1 F= -.36101658E+02 E0= -.36101658E+02  d E =-.258981E-11

Ge4Se9, as DFT relaxed it:
Pca21; a 17.861, b 7.038, c 12.121, α 90.0, β 90.0, γ 90.0
Ge 4a 0.831 0.690 0.211
Ge 4a 0.774 0.191 0.199
Ge 4a 0.542 0.325 0.634
Ge 4a 0.145 0.180 0.135
Se 4a 0.553 0.742 0.002
Se 4a 0.757 0.712 0.052
Se 4a 0.043 0.339 0.654
Se 4a 0.649 0.204 0.542
Se 4a 0.822 0.962 0.325
Se 4a 0.110 0.328 0.303
Se 4a 0.853 0.159 0.652
Se 4a 0.784 0.446 0.327
Se 4a 0.992 0.171 0.302
Ge has 4 neighbours at 2.35–2.39 Å; Se has 2 neighbours at 2.35–2.39 Å.

The relaxation of Ge4Se9 on the coarser k-mesh, printed by the script:
step   energy/eV  volume/Å³  force/(eV/Å)  pressure/GPa  cycles
   1  -738.39776   1659.003        0.1328        -0.676      10
   2  -738.48524   1634.963        0.1245        -0.578      10
   3   -738.5847   1608.815        0.1011        -0.452      10
   4  -738.65494   1582.191        0.0917        -0.311      10
   5  -738.70724    1548.98        0.0268        -0.061      11
   6  -738.70971   1538.917         0.018         0.056      10
   7  -739.04636   1538.917        0.0866        -0.036       8
   8  -739.05221   1514.166        0.0884         0.177      11
   9  -739.07447   1520.209        0.0405         0.035      11
  10  -739.07943   1523.718        0.0121         0.032      10

VASP's OSZICAR for Ge4Se9, on the final 4×2×2 k-mesh:
       N       E                     dE             d eps       ncg     rms          rms(c)
DAV:   1    -0.739107232769E+03   -0.73911E+03   -0.80329E+00  8055   0.130E+01    0.180E+00
DAV:   2    -0.739077553226E+03    0.29680E-01   -0.71823E-01 10155   0.398E+00    0.131E+00
DAV:   3    -0.739076798404E+03    0.75482E-03   -0.11825E-01 10680   0.157E+00    0.741E-01
DAV:   4    -0.739079535473E+03   -0.27371E-02   -0.14087E-02 11295   0.492E-01    0.339E-01
DAV:   5    -0.739079485647E+03    0.49826E-04   -0.16131E-03 10845   0.185E-01    0.694E-02
DAV:   6    -0.739079452065E+03    0.33582E-04   -0.18434E-04  9585   0.911E-02    0.432E-02
DAV:   7    -0.739079423961E+03    0.28104E-04   -0.64076E-05  6705   0.308E-02    0.664E-03
DAV:   8    -0.739079434558E+03   -0.10597E-04   -0.73351E-06  4470   0.233E-02
   1 F= -.73907943E+03 E0= -.73907943E+03  d E =-.710229E-18

C3N, as DFT relaxed it:
Cmmm; a 4.252, b 7.364, c 6.322, α 90.0, β 90.0, γ 90.0
C 8q 0.167 0.333 0.500
C 4h 0.333 0.500 0.500
N 4i 0.000 0.575 0.000
C–C contacts of 1.42 Å; N–N contacts of 1.10 Å.

The relaxation of C3N on the coarser k-mesh, printed by the script:
step  energy/eV  volume/Å³  force/(eV/Å)  pressure/GPa  cycles
   1  -77.06029    111.169        0.6803         0.671       7
   2  -77.07311    108.947        0.6938         0.849       8
   3  -77.09064     106.02        0.6483         0.837       8
   4  -77.10583    103.122        0.5596         0.756       8
   5  -77.11582    100.272        0.3842         0.547       8
   6  -77.11841     98.196        0.0128        -0.071       8
   7  -77.11868     98.969        0.0087        -0.147       9

VASP's OSZICAR for C3N, on the final 9×9×5 k-mesh:
       N       E                     dE             d eps       ncg     rms          rms(c)
DAV:   1    -0.771576928848E+02   -0.77158E+02   -0.12508E+00  5992   0.149E+01    0.830E-01
DAV:   2    -0.771514407199E+02    0.62522E-02   -0.31759E-02  6616   0.127E+00    0.471E-01
DAV:   3    -0.771491634466E+02    0.22773E-02   -0.73482E-03  6544   0.670E-01    0.707E-02
DAV:   4    -0.771490934728E+02    0.69974E-04   -0.37254E-04  7160   0.146E-01    0.295E-02
DAV:   5    -0.771490587673E+02    0.34705E-04   -0.59321E-05  7040   0.658E-02    0.114E-02
DAV:   6    -0.771490589680E+02   -0.20066E-06   -0.16341E-05  6856   0.298E-02
   1 F= -.77149059E+02 E0= -.77147820E+02  d E =-.247800E-02

Further known sources of error: the mesh of k-points or wave vectors.
